# Thermal expansion and heat capacity: SrVPo3, polymorph S7

The nominal charges in SrVPo3 are Sr +2, V +4 and Po -2.

Thermal expansion and heat capacity of polymorph S7, from harmonic phonons in PET-MAD
| At 300 K | Value | Error bar | The bar covers |
| --- | --- | --- | --- |
| Volume expansion, first order (10⁻⁶/K) | 32.9 | ±23.6 | supercell, mesh and strain; the two theories; the overall force ratio to DFT |
| Volume expansion, quasi-harmonic over volume (10⁻⁶/K) | 27.3 | ±8.5 | the two theories; the fit's range; the overall force ratio to DFT |
| Grüneisen parameter, αBV/Cv | 0.42 | ±0.29 | supercell, mesh and strain; the two theories; the overall force ratio to DFT |
| Cp (J/(K mol of atoms)) | 25.18 | ±0.45 | supercell, mesh and strain; the expansion's bar |
| Vibrational entropy (J/(K mol of atoms)) | 48.92 | ±2.03 | supercell, mesh and strain; the overall force ratio to DFT |
| Static bulk modulus (GPa) | 14.8 | ±2.6 | supercell, mesh and strain; the overall force ratio to DFT |
| Bulk modulus, quasi-harmonic over volume (GPa) | 18.5 | ±5.3 | the fit's range; the overall force ratio to DFT |
| Cp (J/(g K)) | 0.164 | ±0.003 | supercell, mesh and strain; the expansion's bar |
| Debye temperature of the hot limit, from the mean square frequency (K) | 227 | not calculated | nothing |

Linear expansion of S7 at 300 K, to first order (10⁻⁶/K)
| Run | Along a | Along b | Along c | Least principal value | Middle | Greatest |
| --- | --- | --- | --- | --- | --- | --- |
| Main | 12.4 | 55.3 | −25.3 | −36.2 | 12.4 | 56.7 |
| Repeated with other settings | 19.3 | 57.4 | −58.6 | −65.9 | 19.3 | 57.5 |

Against temperature
| T (K) | Volume expansion, first order (10⁻⁶/K) | Volume expansion, quasi-harmonic over volume (10⁻⁶/K) | Cp, first order (J/(g K)) | Bulk modulus, quasi-harmonic over volume (GPa) |
| --- | --- | --- | --- | --- |
| 100 | 29.8 | 31.6 | 0.135 | 16.1 |
| 200 | 32.4 | 30.2 | 0.157 | 17.3 |
| 300 | 32.9 | 27.3 | 0.164 | 18.5 |
| 400 | 33.1 | 24.6 | 0.168 | 19.7 |

Sources of the error bar on the first-order volume expansion of S7, added in quadrature
| Source | Arithmetic | Change (10⁻⁶/K) |
| --- | --- | --- |
| supercell, mesh and strain | 10.94 − 32.93 | −21.99 |
| the two theories | 27.28 − 32.93 | −5.65 |
| the overall force ratio to DFT | 32.93 × (0.85²/0.90 − 1) | −6.49 |

Limits and warnings
No bar covers anharmonicity beyond the quasi-harmonic level or the functional's error. The test against DFT enters only as overall ratios of the forces in a fixed cell, and strains nothing, so the potential's error can be far over these bars, most of all in the bulk modulus.
For these phonons DFT's structure of S7 was relaxed afresh in PET-MAD, which changed it by 0.3% in volume and up to 0.36 Å in an atom's place. The phonons are those of the result, which can differ from the search's structure too.
In PET-MAD S7 doesn't keep DFT's structure (P1). Relaxed and then shaken, it falls by a further 1.5 meV per atom to a distorted one (P1), and its phonons are those of that structure.
The potential has no spins, so magnetic order, its heat capacity and its coupling to the lattice are left out.
For Sr in S7 41% of the rms force isn't harmonic at 600 K, so that element's motion is rough from there.
No separate long-range electric term is added to the phonons, so the splitting of longitudinal from transverse optical modes is missing at Γ and rough near it.
Values above room temperature assume that the phase survives. The electrons' heat capacity is left out.

Potential
The potential here is PET-MAD (pet-mad-s v1.6.0), an open one that learned r²SCAN and covers these elements. It has no spin–orbit coupling, and no bar covers that. Po is given a mass of 208.98, and the heat and damage of radioactive decay are left out.

Wall time and hardware
The relaxation and the phonons at rest, under strain and at each volume, with their tests, in PET-MAD, for S7 (20 atoms in the cell): 286 s on 60 CPU cores, of which the potential used 32.




The quasi-harmonic bulk modulus rises on warming here, which is suspect. The scan over volume keeps the shape of least static
  energy at each volume, and not that of least free energy. In another structure, where that was tested by freeing all six
  strains, it had left the expansion above 300 K too low. So the quasi-harmonic values are rough, most of all when hot.